# A search for the whole electrode reaction for F1-1: Na9CaCu9Hg6Pd2Br36

Its self-consistent runs, the preliminary ones and those for corrections included. Energies and band edges depend on the cutoff and k-points, and different programs and functionals share no zero
| Program | Functional | Cutoff (eV) | Cell | Å³/atom | k-points | Energy (eV) | Pressure (GPa) | Largest force (eV/Å) |
| --- | --- | --- | --- | --- | --- | --- | --- | --- |
| VASP | r2scan+rvv10 (spin) | 500 | Ca1Br2 | 35.056 | 20 | −44.69833 |  | 0.0141 |
| VASP | r2scan+rvv10 | 600 | Ca1Br2 | 32.363 | 12 | −44.72710 | −0.009 | 0.0012 |
| VASP | r2scan+rvv10 | 600 | Ca1Br2 | 32.318 | 12 | −44.72714 | −0.000 | 0.0004 |
| VASP | r2scan+rvv10 | 600 | Ca1Br2 | 32.318 | 60 | −44.73030 | −0.004 | 0.0033 |
| VASP | r2scan+rvv10 (spin) | 500 | Br4Cu3 | 24.373 | 6 | −86.81515 |  | 0.0419 |
| VASP | r2scan+rvv10 | 600 | Br4Cu3 | 23.673 | 8 | −86.79821 | 0.002 | 0.0011 |
| VASP | r2scan+rvv10 (spin) | 500 | Br4Cu3 | 23.673 | 10 | −86.76819 |  | 0.0186 |
| VASP | r2scan+rvv10 | 500 | Br4Cu3 | 23.673 | 10 | −86.76499 |  | 0.0056 |
| VASP | r2scan+rvv10 (spin) | 500 | Br4Cu3 | 23.673 | 18 | −86.76785 |  | 0.0176 |
| VASP | r2scan+rvv10 (spin) | 500 | Br8Cu6 | 23.673 | 13 | −173.54582 |  | 0.0093 |
| VASP | r2scan+rvv10 | 500 | Br4Cu3 | 23.673 | 14 | −86.76822 |  | 0.0040 |
| VASP | r2scan+rvv10 (spin) | 600 | Br4Cu3 | 23.673 | 20 | −86.77556 | 0.049 | 0.0066 |
| VASP | r2scan+rvv10 (spin) | 600 | Br4Cu3 | 23.673 | 20 | −86.77556 | 0.066 | 0.0067 |
| VASP | r2scan+rvv10 (spin) | 500 | Hg2Br4 | 34.572 | 9 | −152.83681 |  | 0.0221 |
| VASP | r2scan+rvv10 | 600 | Hg2Br4 | 32.119 | 7 | −152.87808 | 0.015 | 0.0023 |
| VASP | r2scan+rvv10 | 600 | Hg2Br4 | 32.093 | 7 | −152.87812 | 0.001 | 0.0008 |
| VASP | r2scan+rvv10 | 600 | Hg2Br4 | 32.093 | 32 | −152.90248 | −0.039 | 0.0151 |
| VASP | r2scan+rvv10 (spin) | 500 | Na1Br1 | 26.321 | 10 | −19.96829 |  | 0.0000 |
| VASP | r2scan+rvv10 | 600 | Na1Br1 | 25.461 | 8 | −19.97009 | 0.025 | 0.0000 |
| VASP | r2scan+rvv10 | 600 | Na1Br1 | 25.461 | 20 | −19.97332 | 0.043 | 0.0000 |
| VASP | r2scan+rvv10 (spin) | 500 | Pd4Br8 | 29.590 | 8 | −193.35502 |  | 0.1436 |
| VASP | r2scan+rvv10 | 600 | Pd4Br8 | 26.268 | 6 | −193.61720 | −0.023 | 0.0085 |
| VASP | r2scan+rvv10 | 600 | Pd4Br8 | 25.935 | 6 | −193.64694 | 0.055 | 0.0117 |
| VASP | r2scan+rvv10 | 600 | Pd4Br8 | 25.935 | 24 | −193.62685 | 0.113 | 0.0364 |
| VASP | r2scan+rvv10 (spin) | 500 | Hg1Pd3 | 16.171 | 12 | −112.62493 |  | 0.0000 |
| VASP | r2scan+rvv10 | 600 | Hg1Pd3 | 15.916 | 21 | −112.62459 | −0.029 | 0.0000 |
| VASP | r2scan+rvv10 (spin) | 500 | Hg1Pd3 | 15.916 | 48 | −112.59358 |  | 0.0000 |
| VASP | r2scan+rvv10 | 500 | Hg1Pd3 | 15.916 | 48 | −112.59358 |  | 0.0000 |
| VASP | r2scan+rvv10 | 600 | Hg1Pd3 | 15.916 | 180 | −112.63591 | −0.100 | 0.0000 |
| VASP | r2scan+rvv10 (spin) | 500 | Ca2Br4 | 33.044 | 10 | −89.39726 |  | 0.0088 |
| VASP | r2scan+rvv10 | 600 | Ca2Br4 | 32.119 | 9 | −89.41488 | 0.013 | 0.0070 |
| VASP | r2scan+rvv10 | 600 | Ca2Br4 | 32.119 | 30 | −89.42229 | 0.006 | 0.0086 |
| VASP | r2scan+rvv10 (spin) | 500 | Li1Br1 | 20.878 | 10 | −20.60768 |  | 0.0000 |
| VASP | r2scan+rvv10 | 600 | Li1Br1 | 20.242 | 8 | −20.60864 | 0.021 | 0.0000 |
| VASP | r2scan+rvv10 | 600 | Li1Br1 | 20.242 | 29 | −20.61835 | −0.082 | 0.0000 |
| VASP | r2scan+rvv10 (spin) | 500 | Cu6Li1 | 11.522 | 15 | −67.38644 |  | 0.0407 |
| VASP | r2scan+rvv10 | 600 | Cu6Li1 | 11.385 | 19 | −67.29642 | 0.007 | 0.0022 |
| VASP | r2scan+rvv10 (spin) | 500 | Cu6Li1 | 11.385 | 60 | −67.37367 |  | 0.0219 |
| VASP | r2scan+rvv10 | 500 | Cu6Li1 | 11.385 | 60 | −67.37367 |  | 0.0215 |
| VASP | r2scan+rvv10 | 600 | Cu6Li1 | 11.385 | 96 | −67.31966 | −0.244 | 0.0290 |
| VASP | r2scan+rvv10 (spin) | 500 | Li3Hg1 | 17.050 | 12 | −61.99606 |  | 0.0000 |
| VASP | r2scan+rvv10 | 600 | Li3Hg1 | 17.019 | 18 | −61.98620 | 0.031 | 0.0000 |
| VASP | r2scan+rvv10 | 600 | Li3Hg1 | 17.032 | 18 | −61.98630 | 0.006 | 0.0000 |
| VASP | r2scan+rvv10 | 600 | Li3Hg1 | 17.032 | 163 | −61.97767 | −0.163 | 0.0000 |
| VASP | r2scan+rvv10 (spin) | 500 | Li2Pd1 | 13.641 | 20 | −30.06655 |  | 0.0000 |
| VASP | r2scan+rvv10 | 600 | Li2Pd1 | 13.631 | 25 | −30.12245 | 0.042 | 0.0000 |
| VASP | r2scan+rvv10 (spin) | 500 | Li2Pd1 | 13.631 | 70 | −30.10311 |  | 0.0000 |
| VASP | r2scan+rvv10 | 500 | Li2Pd1 | 13.631 | 70 | −30.10311 |  | 0.0000 |
| VASP | r2scan+rvv10 | 600 | Li2Pd1 | 13.631 | 231 | −30.13179 | −0.153 | 0.0000 |
| VASP | r2scan+rvv10 (spin) | 500 | Ca2Cu15Li2 | 13.661 | 6 | −191.15001 |  | 0.0709 |
| VASP | r2scan+rvv10 | 600 | Ca2Cu15Li2 | 13.528 | 8 | −191.09819 | 0.058 | 0.0079 |
| VASP | r2scan+rvv10 (spin) | 500 | Ca2Cu15Li2 | 13.528 | 16 | −191.32986 |  | 0.0185 |
| VASP | r2scan+rvv10 | 500 | Ca2Cu15Li2 | 13.528 | 16 | −191.32986 |  | 0.0182 |
| VASP | r2scan+rvv10 | 600 | Ca2Cu15Li2 | 13.528 | 31 | −191.18795 | −0.015 | 0.0337 |
| VASP | r2scan+rvv10 (spin) | 500 | Cu1 | 11.454 | 20 | −10.59247 |  | 0.0000 |
| VASP | r2scan+rvv10 | 600 | Cu1 | 11.268 | 72 | −10.54407 | −0.086 | 0.0000 |
| VASP | r2scan+rvv10 (spin) | 500 | Cu1 | 11.268 | 120 | −10.55269 |  | 0.0000 |
| VASP | r2scan+rvv10 | 500 | Cu1 | 11.268 | 120 | −10.55269 |  | 0.0000 |
| VASP | r2scan+rvv10 | 600 | Cu1 | 11.268 | 286 | −10.54507 | 0.047 | 0.0000 |
| VASP | r2scan+rvv10 (spin) | 500 | Hg2Li4 | 17.205 | 18 | −115.52714 |  | 0.0634 |
| VASP | r2scan+rvv10 | 600 | Hg2Li4 | 17.057 | 22 | −115.54976 | −0.008 | 0.0171 |
| VASP | r2scan+rvv10 (spin) | 500 | Hg2Li4 | 17.057 | 50 | −115.52654 |  | 0.0079 |
| VASP | r2scan+rvv10 | 500 | Hg2Li4 | 17.057 | 50 | −115.52654 |  | 0.0082 |
| VASP | r2scan+rvv10 | 600 | Hg2Li4 | 17.057 | 92 | −115.57110 | −0.182 | 0.0319 |
| VASP | r2scan+rvv10 (spin) | 500 | Ca2Cu1Pd3 | 18.281 | 10 | −100.77745 |  | 0.0047 |
| VASP | r2scan+rvv10 | 600 | Ca2Cu1Pd3 | 17.930 | 13 | −100.89550 | 0.026 | 0.0099 |
| VASP | r2scan+rvv10 (spin) | 500 | Ca2Cu1Pd3 | 17.930 | 32 | −100.76177 |  | 0.0114 |
| VASP | r2scan+rvv10 | 500 | Ca2Cu1Pd3 | 17.930 | 32 | −100.76177 |  | 0.0116 |
| VASP | r2scan+rvv10 | 600 | Ca2Cu1Pd3 | 17.930 | 58 | −100.83449 | 0.148 | 0.0002 |
